# The search for the structures of Y2Ta2Po (part 2 of 3)

Y2Ta2Po is treated as an alloy, with no charges. A search relaxed 10453 starts, in cells of up to 60 atoms, and found 906 distinct states, numbered from the lowest. These energies come from the open learned potential PET-MAD (pet-mad-s v1.6.0), an open potential that learned r²SCAN, not from DFT, and are for static structures at zero pressure. They are in meV per atom above the lowest state. A structure is given by its space group, its conventional cell in Å and degrees, and one atom of each site, with its Wyckoff position and fractional coordinates. Wave vectors and meshes refer to the primitive cell that was calculated, which isn't always the one printed. An atom's neighbours are those within 1.2 times the distance of its nearest, with each distance scaled by the two atoms' covalent radii, and any within the sum of those radii.

## The low-lying structures

S38, with 30 atoms in the cell that was calculated:
P1; a 4.329, b 12.043, c 16.213, α 78.9, β 82.4, γ 79.7
Y 0.742 0.284 0.234
Y 0.904 0.814 0.377
Y 0.586 0.398 0.430
Y 0.351 0.049 0.251
Y 0.139 0.842 0.880
Y 0.904 0.485 0.705
Y 0.591 0.072 0.746
Y 0.354 0.717 0.576
Y 0.140 0.518 0.206
Y 0.904 0.158 0.034
Y 0.587 0.745 0.080
Y 0.356 0.389 0.899
Ta 0.288 0.969 0.456
Ta 0.744 0.104 0.407
Ta 0.199 0.232 0.372
Ta 0.155 0.143 0.548
Ta 0.289 0.641 0.780
Ta 0.744 0.782 0.728
Ta 0.746 0.943 0.565
Ta 0.203 0.924 0.671
Ta 0.290 0.323 0.098
Ta 0.747 0.453 0.053
Ta 0.747 0.617 0.889
Ta 0.205 0.589 0.001
Po 0.545 0.294 0.617
Po 0.962 0.909 0.168
Po 0.526 0.992 0.957
Po 0.967 0.565 0.502
Po 0.530 0.651 0.292
Po 0.968 0.237 0.827
Y has 8 to 13 neighbours at 3.04–3.88 Å (uncounted ones from 3.60); Ta has 7 to 12 neighbours at 2.65–3.57 Å (uncounted ones from 3.12, among them Po); Po has 6 neighbours at 3.04–3.61 Å.
Volume 27.06 Å³/atom. Energy +82.6 meV/atom.

S39, with 30 atoms in the cell that was calculated:
P1; a 4.305, b 5.983, c 32.947, α 92.7, β 93.7, γ 90.0
Y 0.939 0.303 0.811
Y 0.010 0.338 0.949
Y 0.384 0.774 0.699
Y 0.493 0.828 0.913
Y 0.242 0.200 0.413
Y 0.316 0.241 0.563
Y 0.726 0.691 0.381
Y 0.801 0.732 0.532
Y 0.592 0.379 0.111
Y 0.659 0.156 0.246
Y 0.077 0.871 0.082
Y 0.144 0.662 0.219
Ta 0.363 0.263 0.656
Ta 0.544 0.103 0.015
Ta 0.544 0.606 0.016
Ta 0.030 0.847 0.987
Ta 0.706 0.181 0.340
Ta 0.850 0.008 0.631
Ta 0.850 0.506 0.631
Ta 0.337 0.751 0.605
Ta 0.058 0.361 0.042
Ta 0.191 0.928 0.310
Ta 0.192 0.418 0.312
Ta 0.680 0.664 0.288
Po 0.474 0.319 0.879
Po 0.954 0.807 0.826
Po 0.781 0.221 0.492
Po 0.261 0.711 0.452
Po 0.406 0.285 0.744
Po 0.615 0.892 0.156
Y has 6 to 13 neighbours at 3.03–3.87 Å (uncounted ones from 3.58); Ta has 8 to 11 neighbours at 2.74–3.58 Å (uncounted ones from 3.43); Po has 4 to 7 neighbours at 2.88–3.58 Å.
Volume 28.20 Å³/atom. Energy +82.6 meV/atom.

S40, with 40 atoms in the cell that was calculated:
P1; a 4.388, b 12.011, c 20.579, α 90.9, β 90.0, γ 90.0
Y 0.543 0.324 0.508
Y 0.044 0.453 0.614
Y 0.543 0.198 0.896
Y 0.542 0.188 0.668
Y 0.544 0.450 0.107
Y 0.043 0.196 0.398
Y 0.043 0.202 0.159
Y 0.543 0.460 0.344
Y 0.044 0.936 0.618
Y 0.544 0.690 0.895
Y 0.543 0.692 0.663
Y 0.043 0.943 0.849
Y 0.544 0.950 0.113
Y 0.043 0.710 0.394
Y 0.043 0.701 0.158
Y 0.543 0.953 0.349
Ta 0.544 0.065 0.511
Ta 0.544 0.446 0.955
Ta 0.044 0.170 0.551
Ta 0.043 0.444 0.877
Ta 0.043 0.322 0.001
Ta 0.043 0.072 0.005
Ta 0.044 0.476 0.460
Ta 0.543 0.196 0.045
Ta 0.543 0.824 0.506
Ta 0.544 0.584 0.500
Ta 0.544 0.946 0.964
Ta 0.043 0.696 0.545
Ta 0.043 0.822 0.004
Ta 0.043 0.573 0.001
Ta 0.044 0.952 0.467
Ta 0.544 0.701 0.044
Po 0.043 0.210 0.790
Po 0.544 0.441 0.720
Po 0.544 0.205 0.288
Po 0.044 0.452 0.220
Po 0.043 0.676 0.788
Po 0.544 0.941 0.730
Po 0.543 0.705 0.282
Po 0.044 0.955 0.225
Y has 9 to 13 neighbours at 3.02–4.04 Å (uncounted ones from 3.69); Ta has 4 to 12 neighbours at 2.65–3.59 Å (uncounted ones from 3.31, among them Po); Po has 4 or 6 neighbours at 3.10–3.45 Å.
Volume 27.11 Å³/atom. Energy +82.7 meV/atom.

S41, with 30 atoms in the cell that was calculated:
P1; a 4.335, b 10.538, c 17.949, α 93.0, β 90.0, γ 101.8
Y 0.721 0.128 0.830
Y 0.267 0.218 0.663
Y 0.496 0.678 0.168
Y 0.736 0.158 0.158
Y 0.026 0.738 0.674
Y 0.278 0.242 0.996
Y 0.493 0.670 0.517
Y 0.616 0.917 0.332
Y 0.148 0.980 0.500
Y 0.041 0.768 0.002
Y 0.271 0.228 0.316
Y 0.485 0.654 0.835
Ta 0.424 0.533 0.333
Ta 0.882 0.449 0.249
Ta 0.892 0.469 0.083
Ta 0.348 0.382 0.165
Ta 0.415 0.514 0.667
Ta 0.882 0.448 0.582
Ta 0.883 0.449 0.416
Ta 0.341 0.365 0.499
Ta 0.428 0.543 0.000
Ta 0.882 0.449 0.916
Ta 0.872 0.428 0.749
Ta 0.334 0.353 0.831
Po 0.100 0.886 0.831
Po 0.641 0.968 0.633
Po 0.022 0.728 0.386
Po 0.121 0.928 0.199
Po 0.662 0.010 0.001
Po 0.742 0.170 0.446
Y has 10 to 13 neighbours at 3.05–4.29 Å (uncounted ones from 3.39); Ta has 9 to 12 neighbours at 2.71–3.58 Å (uncounted ones from 3.46); Po has 6 or 8 neighbours at 2.96–3.81 Å (uncounted ones from 3.67, among them Po).
Volume 26.71 Å³/atom. Energy +82.8 meV/atom.

S42, with 40 atoms in the cell that was calculated:
P1; a 10.547, b 10.549, c 10.603, α 80.3, β 80.2, γ 69.4
Y 0.501 0.501 0.284
Y 0.565 0.565 0.807
Y 0.893 0.387 0.179
Y 0.678 0.212 0.709
Y 0.255 0.254 0.279
Y 0.639 0.140 0.179
Y 0.449 0.953 0.706
Y 0.962 0.962 0.601
Y 0.001 0.001 0.278
Y 0.076 0.075 0.827
Y 0.388 0.892 0.178
Y 0.211 0.678 0.709
Y 0.754 0.753 0.276
Y 0.793 0.792 0.825
Y 0.140 0.638 0.179
Y 0.952 0.449 0.706
Ta 0.465 0.465 0.580
Ta 0.728 0.477 0.495
Ta 0.976 0.233 0.487
Ta 0.739 0.235 0.410
Ta 0.212 0.213 0.581
Ta 0.474 0.225 0.494
Ta 0.720 0.974 0.484
Ta 0.485 0.985 0.406
Ta 0.316 0.317 0.739
Ta 0.233 0.977 0.487
Ta 0.476 0.728 0.495
Ta 0.235 0.739 0.411
Ta 0.716 0.716 0.580
Ta 0.973 0.721 0.484
Ta 0.225 0.474 0.494
Ta 0.985 0.485 0.406
Po 0.652 0.652 0.061
Po 0.796 0.296 0.928
Po 0.407 0.407 0.058
Po 0.534 0.056 0.926
Po 0.159 0.158 0.060
Po 0.296 0.796 0.928
Po 0.906 0.905 0.046
Po 0.057 0.533 0.926
Y has 8 to 13 neighbours at 2.95–3.99 Å (uncounted ones from 3.85); Ta has 6 to 12 neighbours at 2.69–3.60 Å (uncounted ones from 3.45, among them Po); Po has 5 or 6 neighbours at 3.10–3.47 Å.
Volume 27.01 Å³/atom. Energy +84.0 meV/atom.

S43, with 60 atoms in the cell that was calculated:
P1; a 5.963, b 13.293, c 20.706, α 89.5, β 90.0, γ 90.0
Y 0.353 0.382 0.644
Y 0.853 0.561 0.605
Y 0.852 0.379 0.860
Y 0.354 0.884 0.908
Y 0.353 0.719 0.651
Y 0.353 0.051 0.644
Y 0.853 0.215 0.596
Y 0.853 0.882 0.600
Y 0.354 0.544 0.908
Y 0.353 0.214 0.904
Y 0.852 0.714 0.864
Y 0.852 0.050 0.860
Y 0.357 0.218 0.145
Y 0.356 0.545 0.140
Y 0.354 0.014 0.412
Y 0.855 0.551 0.360
Y 0.856 0.709 0.092
Y 0.856 0.042 0.095
Y 0.856 0.384 0.102
Y 0.357 0.876 0.137
Y 0.357 0.206 0.307
Y 0.853 0.851 0.358
Y 0.354 0.410 0.422
Y 0.354 0.709 0.410
Ta 0.101 0.548 0.756
Ta 0.853 0.050 0.711
Ta 0.605 0.548 0.756
Ta 0.352 0.049 0.793
Ta 0.101 0.885 0.755
Ta 0.853 0.382 0.712
Ta 0.606 0.215 0.755
Ta 0.353 0.716 0.796
Ta 0.604 0.884 0.756
Ta 0.352 0.381 0.792
Ta 0.099 0.215 0.755
Ta 0.853 0.719 0.717
Ta 0.857 0.207 0.216
Ta 0.604 0.710 0.248
Ta 0.862 0.079 0.330
Ta 0.106 0.710 0.249
Ta 0.856 0.550 0.207
Ta 0.122 0.036 0.232
Ta 0.353 0.873 0.290
Ta 0.113 0.394 0.245
Ta 0.355 0.550 0.295
Ta 0.594 0.035 0.234
Ta 0.856 0.873 0.210
Ta 0.600 0.395 0.245
Po 0.356 0.712 0.028
Po 0.354 0.877 0.538
Po 0.855 0.543 0.972
Po 0.357 0.058 0.025
Po 0.854 0.038 0.469
Po 0.354 0.559 0.542
Po 0.857 0.291 0.350
Po 0.854 0.711 0.475
Po 0.353 0.214 0.527
Po 0.854 0.404 0.491
Po 0.356 0.371 0.025
Po 0.855 0.882 0.972
Y has 9 to 15 neighbours at 3.01–3.99 Å (uncounted ones from 3.40); Ta has 9 to 12 neighbours at 2.61–3.58 Å (uncounted ones from 3.40); Po has 5 to 7 neighbours at 2.86–3.57 Å (uncounted ones from 3.30, among them Po).
Volume 27.36 Å³/atom. Energy +84.0 meV/atom.

S44, with 60 atoms in the cell that was calculated:
P1; a 6.018, b 13.043, c 20.629, α 90.2, β 90.4, γ 90.5
Y 0.002 0.041 0.362
Y 0.501 0.549 0.401
Y 0.497 0.041 0.146
Y 0.995 0.533 0.095
Y 0.002 0.372 0.360
Y 0.504 0.208 0.412
Y 0.501 0.865 0.403
Y 0.995 0.205 0.094
Y 0.996 0.879 0.096
Y 0.497 0.371 0.145
Y 0.497 0.705 0.144
Y 0.000 0.202 0.850
Y 0.992 0.540 0.861
Y 0.007 0.004 0.585
Y 0.492 0.558 0.644
Y 0.479 0.369 0.906
Y 0.496 0.707 0.913
Y 0.499 0.036 0.907
Y 0.004 0.870 0.859
Y 0.071 0.207 0.680
Y 0.509 0.866 0.644
Y 0.999 0.417 0.577
Y 0.001 0.707 0.589
Y 0.719 0.365 0.729
Ta 0.001 0.708 0.335
Ta 0.248 0.207 0.255
Ta 0.500 0.707 0.292
Ta 0.751 0.207 0.255
Ta 0.998 0.707 0.208
Ta 0.247 0.539 0.252
Ta 0.501 0.042 0.296
Ta 0.752 0.874 0.252
Ta 0.998 0.370 0.210
Ta 0.751 0.539 0.252
Ta 0.998 0.043 0.211
Ta 0.246 0.874 0.252
Ta 0.500 0.372 0.295
Ta 0.479 0.194 0.787
Ta 0.750 0.703 0.753
Ta 0.541 0.140 0.657
Ta 0.251 0.705 0.755
Ta 0.483 0.544 0.796
Ta 0.265 0.024 0.746
Ta 0.005 0.861 0.705
Ta 0.237 0.386 0.762
Ta 0.006 0.549 0.706
Ta 0.763 0.029 0.746
Ta 0.509 0.866 0.796
Po 0.985 0.367 0.968
Po 0.002 0.854 0.457
Po 0.493 0.204 0.032
Po 0.995 0.706 0.974
Po 0.506 0.034 0.531
Po 0.001 0.558 0.456
Po 0.499 0.336 0.572
Po 0.496 0.875 0.034
Po 0.006 0.210 0.480
Po 0.501 0.705 0.528
Po 0.997 0.041 0.967
Po 0.493 0.535 0.033
Y has 8 to 14 neighbours at 2.91–4.00 Å (uncounted ones from 3.43); Ta has 7 to 12 neighbours at 2.62–3.60 Å (uncounted ones from 3.11); Po has 6 or 7 neighbours at 2.96–3.80 Å (uncounted ones from 3.85, among them Po).
Volume 26.99 Å³/atom. Energy +84.5 meV/atom.

S45, with 60 atoms in the cell that was calculated:
P1; a 5.947, b 13.408, c 20.543, α 90.7, β 90.1, γ 90.2
Y 0.659 0.367 0.368
Y 0.159 0.586 0.398
Y 0.155 0.370 0.144
Y 0.654 0.877 0.092
Y 0.657 0.719 0.346
Y 0.656 0.036 0.354
Y 0.157 0.163 0.410
Y 0.155 0.873 0.399
Y 0.654 0.525 0.095
Y 0.654 0.209 0.096
Y 0.155 0.702 0.133
Y 0.155 0.042 0.137
Y 0.654 0.203 0.850
Y 0.652 0.528 0.858
Y 0.654 0.997 0.597
Y 0.141 0.559 0.645
Y 0.152 0.691 0.908
Y 0.154 0.042 0.903
Y 0.151 0.364 0.902
Y 0.654 0.864 0.866
Y 0.660 0.197 0.684
Y 0.152 0.862 0.652
Y 0.627 0.413 0.581
Y 0.650 0.706 0.595
Ta 0.910 0.541 0.247
Ta 0.156 0.033 0.286
Ta 0.402 0.541 0.247
Ta 0.656 0.044 0.205
Ta 0.905 0.874 0.233
Ta 0.157 0.374 0.294
Ta 0.403 0.204 0.254
Ta 0.656 0.703 0.200
Ta 0.406 0.874 0.233
Ta 0.656 0.371 0.215
Ta 0.909 0.205 0.254
Ta 0.157 0.716 0.280
Ta 0.154 0.202 0.788
Ta 0.398 0.699 0.759
Ta 0.162 0.132 0.666
Ta 0.901 0.698 0.758
Ta 0.151 0.527 0.791
Ta 0.909 0.021 0.755
Ta 0.653 0.856 0.714
Ta 0.897 0.375 0.742
Ta 0.641 0.540 0.708
Ta 0.402 0.020 0.755
Ta 0.153 0.859 0.802
Ta 0.395 0.372 0.739
Po 0.652 0.704 0.980
Po 0.654 0.870 0.463
Po 0.153 0.526 0.028
Po 0.653 0.035 0.973
Po 0.154 0.025 0.541
Po 0.660 0.562 0.461
Po 0.124 0.329 0.611
Po 0.153 0.206 0.030
Po 0.655 0.194 0.484
Po 0.153 0.716 0.532
Po 0.651 0.363 0.966
Po 0.160 0.378 0.440
Y has 8 to 14 neighbours at 2.94–3.93 Å (uncounted ones from 3.38); Ta has 7 to 12 neighbours at 2.66–3.60 Å (uncounted ones from 3.13); Po has 5 to 7 neighbours at 2.90–3.62 Å (uncounted ones from 3.59, among them Po).
Volume 27.30 Å³/atom. Energy +84.5 meV/atom.

S46, with 40 atoms in the cell that was calculated:
P1; a 8.852, b 10.709, c 11.728, α 90.0, β 90.0, γ 78.5
Y 0.441 0.268 0.000
Y 0.091 0.778 0.000
Y 0.198 0.190 0.750
Y 0.336 0.714 0.746
Y 0.433 0.274 0.500
Y 0.043 0.811 0.500
Y 0.198 0.190 0.250
Y 0.337 0.713 0.254
Y 0.789 0.985 0.001
Y 0.917 0.295 0.000
Y 0.535 0.781 0.000
Y 0.705 0.203 0.744
Y 0.812 0.717 0.750
Y 0.936 0.272 0.500
Y 0.705 0.203 0.256
Y 0.811 0.717 0.250
Ta 0.360 0.564 0.000
Ta 0.125 0.495 0.875
Ta 0.129 0.503 0.626
Ta 0.393 0.418 0.746
Ta 0.352 0.570 0.500
Ta 0.128 0.503 0.374
Ta 0.125 0.495 0.125
Ta 0.393 0.417 0.253
Ta 0.857 0.588 0.000
Ta 0.631 0.498 0.872
Ta 0.627 0.495 0.624
Ta 0.901 0.421 0.741
Ta 0.869 0.566 0.500
Ta 0.627 0.495 0.375
Ta 0.630 0.498 0.128
Ta 0.901 0.421 0.258
Po 0.193 0.067 0.000
Po 0.011 0.934 0.760
Po 0.241 0.051 0.500
Po 0.012 0.933 0.240
Po 0.534 0.969 0.796
Po 0.737 0.058 0.500
Po 0.534 0.969 0.203
Po 0.570 0.749 0.501
Y has 5 to 13 neighbours at 2.96–3.88 Å (uncounted ones from 3.31); Ta has 9 to 12 neighbours at 2.68–3.60 Å (uncounted ones from 3.50); Po has 5 to 8 neighbours at 2.96–3.62 Å (uncounted ones from 3.66, among them Po).
Volume 27.23 Å³/atom. Energy +84.7 meV/atom.

S47, with 40 atoms in the cell that was calculated:
P1; a 7.378, b 12.221, c 13.806, α 111.9, β 94.5, γ 106.0
Y 0.775 0.704 0.942
Y 0.637 0.103 0.914
Y 0.880 0.178 0.692
Y 0.648 0.417 0.118
Y 0.271 0.458 0.693
Y 0.121 0.856 0.659
Y 0.234 0.154 0.474
Y 0.184 0.172 0.891
Y 0.770 0.218 0.439
Y 0.627 0.611 0.408
Y 0.748 0.900 0.233
Y 0.614 0.889 0.621
Y 0.277 0.963 0.197
Y 0.124 0.355 0.159
Y 0.265 0.655 0.988
Y 0.147 0.671 0.376
Ta 0.702 0.660 0.678
Ta 0.946 0.540 0.546
Ta 0.351 0.150 0.087
Ta 0.067 0.679 0.771
Ta 0.183 0.405 0.422
Ta 0.446 0.285 0.301
Ta 0.856 0.897 0.834
Ta 0.541 0.426 0.513
Ta 0.702 0.158 0.177
Ta 0.954 0.030 0.052
Ta 0.339 0.640 0.582
Ta 0.051 0.165 0.268
Ta 0.211 0.909 0.933
Ta 0.458 0.781 0.806
Ta 0.838 0.402 0.330
Ta 0.563 0.916 0.024
Po 0.936 0.362 0.943
Po 0.460 0.445 0.902
Po 0.431 0.118 0.704
Po 0.790 0.421 0.690
Po 0.926 0.893 0.466
Po 0.471 0.960 0.413
Po 0.430 0.622 0.204
Po 0.967 0.699 0.156
Y has 7 to 14 neighbours at 2.98–4.10 Å (uncounted ones from 3.34); Ta has 9 to 12 neighbours at 2.70–3.60 Å (uncounted ones from 3.22); Po has 5 to 7 neighbours at 2.97–3.61 Å.
Volume 27.18 Å³/atom. Energy +84.8 meV/atom.

S48, with 40 atoms in the cell that was calculated:
P1; a 7.388, b 7.447, c 20.214, α 81.8, β 88.6, γ 78.1
Y 0.124 0.760 0.331
Y 0.419 0.236 0.650
Y 0.848 0.233 0.849
Y 0.605 0.371 0.115
Y 0.267 0.712 0.625
Y 0.097 0.363 0.156
Y 0.853 0.708 0.890
Y 0.630 0.880 0.383
Y 0.340 0.222 0.890
Y 0.601 0.865 0.155
Y 0.072 0.154 0.398
Y 0.921 0.431 0.622
Y 0.767 0.884 0.648
Y 0.510 0.398 0.387
Y 0.098 0.881 0.115
Y 0.344 0.730 0.849
Ta 0.594 0.603 0.518
Ta 0.222 0.548 0.002
Ta 0.597 0.437 0.964
Ta 0.268 0.778 0.470
Ta 0.349 0.158 0.041
Ta 0.089 0.101 0.551
Ta 0.719 0.211 0.517
Ta 0.473 0.796 0.003
Ta 0.097 0.937 0.963
Ta 0.972 0.297 0.002
Ta 0.848 0.657 0.042
Ta 0.724 0.046 0.004
Ta 0.900 0.820 0.510
Ta 0.275 0.408 0.515
Ta 0.462 0.012 0.519
Ta 0.917 0.487 0.459
Po 0.595 0.005 0.786
Po 0.596 0.530 0.722
Po 0.854 0.072 0.231
Po 0.838 0.532 0.308
Po 0.096 0.511 0.773
Po 0.091 0.039 0.708
Po 0.346 0.095 0.278
Po 0.361 0.585 0.222
Y has 7 to 13 neighbours at 2.93–3.87 Å (uncounted ones from 3.30); Ta has 9 to 12 neighbours at 2.63–3.60 Å (uncounted ones from 3.14); Po has 5 to 7 neighbours at 3.05–3.71 Å (uncounted ones from 3.68, among them Po).
Volume 26.92 Å³/atom. Energy +84.9 meV/atom.

S49, with 40 atoms in the cell that was calculated:
P1; a 6.012, b 12.218, c 15.027, α 77.6, β 89.2, γ 88.8
Y 0.499 0.437 0.248
Y 0.988 0.209 0.903
Y 0.997 0.500 0.087
Y 0.495 0.130 0.092
Y 0.516 0.697 0.997
Y 0.923 0.724 0.707
Y 0.476 0.418 0.804
Y 0.980 0.445 0.657
Y 0.500 0.939 0.761
Y 0.983 0.697 0.421
Y 0.010 0.011 0.581
Y 0.470 0.628 0.572
Y 0.502 0.179 0.504
Y 0.995 0.955 0.163
Y 0.998 0.248 0.336
Y 0.495 0.890 0.326
Ta 0.745 0.693 0.211
Ta 0.490 0.622 0.364
Ta 0.996 0.516 0.298
Ta 0.249 0.694 0.212
Ta 0.756 0.948 0.961
Ta 0.499 0.872 0.117
Ta 0.005 0.766 0.059
Ta 0.245 0.948 0.960
Ta 0.032 0.791 0.883
Ta 0.750 0.194 0.702
Ta 0.995 0.002 0.794
Ta 0.233 0.193 0.703
Ta 0.741 0.442 0.454
Ta 0.486 0.366 0.610
Ta 0.996 0.265 0.544
Ta 0.240 0.444 0.454
Po 0.994 0.222 0.112
Po 0.489 0.427 0.036
Po 0.964 0.483 0.861
Po 0.422 0.680 0.788
Po 0.519 0.900 0.554
Po 0.493 0.156 0.877
Po 0.000 0.965 0.373
Po 0.498 0.170 0.295
Y has 7 to 14 neighbours at 3.02–4.17 Å (uncounted ones from 3.34); Ta has 6 to 12 neighbours at 2.60–3.60 Å (uncounted ones from 3.16); Po has 6 to 9 neighbours at 3.00–3.69 Å (uncounted ones from 3.70, among them Po).
Volume 26.94 Å³/atom. Energy +85.4 meV/atom.

S50, with 30 atoms in the cell that was calculated:
P1; a 4.397, b 12.245, c 15.941, α 76.7, β 82.1, γ 79.7
Y 0.400 0.661 0.555
Y 0.779 0.910 0.551
Y 0.111 0.124 0.670
Y 0.648 0.906 0.814
Y 0.354 0.123 0.188
Y 0.130 0.434 0.325
Y 0.906 0.889 0.318
Y 0.653 0.226 0.485
Y 0.349 0.468 0.851
Y 0.112 0.791 0.002
Y 0.896 0.236 0.991
Y 0.669 0.551 0.130
Ta 0.984 0.631 0.419
Ta 0.503 0.013 0.999
Ta 0.507 0.177 0.827
Ta 0.040 0.050 0.886
Ta 0.964 0.980 0.109
Ta 0.500 0.355 0.664
Ta 0.540 0.479 0.461
Ta 0.030 0.402 0.556
Ta 0.968 0.300 0.783
Ta 0.521 0.661 0.315
Ta 0.507 0.842 0.161
Ta 0.054 0.699 0.210
Po 0.248 0.832 0.689
Po 0.890 0.541 0.693
Po 0.737 0.277 0.266
Po 0.282 0.035 0.418
Po 0.727 0.645 0.916
Po 0.287 0.386 0.058
Y has 7 to 13 neighbours at 2.90–4.15 Å (uncounted ones from 3.38); Ta has 9 to 12 neighbours at 2.66–3.59 Å (uncounted ones from 3.23); Po has 6 to 8 neighbours at 2.95–3.57 Å.
Volume 27.25 Å³/atom. Energy +85.8 meV/atom.

S51, with 40 atoms in the cell that was calculated:
P1; a 10.544, b 10.552, c 12.155, α 97.6, β 115.2, γ 110.6
Y 0.761 0.923 0.314
Y 0.234 0.517 0.885
Y 0.944 0.334 0.412
Y 0.057 0.099 0.786
Y 0.522 0.188 0.318
Y 0.995 0.761 0.889
Y 0.694 0.587 0.415
Y 0.257 0.424 0.312
Y 0.740 0.022 0.882
Y 0.473 0.830 0.428
Y 0.552 0.606 0.785
Y 0.188 0.889 0.206
Y 0.992 0.661 0.311
Y 0.498 0.265 0.885
Y 0.195 0.113 0.433
Y 0.302 0.852 0.783
Ta 0.381 0.842 0.098
Ta 0.568 0.814 0.011
Ta 0.930 0.125 0.185
Ta 0.628 0.095 0.100
Ta 0.116 0.097 0.089
Ta 0.326 0.064 0.017
Ta 0.672 0.376 0.182
Ta 0.372 0.343 0.096
Ta 0.847 0.383 0.852
Ta 0.873 0.344 0.097
Ta 0.069 0.312 0.009
Ta 0.429 0.625 0.186
Ta 0.122 0.589 0.094
Ta 0.619 0.596 0.096
Ta 0.819 0.563 0.013
Ta 0.859 0.846 0.088
Po 0.228 0.312 0.670
Po 0.776 0.132 0.537
Po 0.963 0.544 0.665
Po 0.522 0.386 0.538
Po 0.733 0.805 0.668
Po 0.270 0.635 0.535
Po 0.485 0.067 0.659
Po 0.026 0.882 0.538
Y has 8 to 13 neighbours at 2.91–4.05 Å (uncounted ones from 3.62); Ta has 4 to 12 neighbours at 2.68–3.60 Å (uncounted ones from 3.39, among them Po); Po has 5 or 6 neighbours at 3.11–3.43 Å.
Volume 27.00 Å³/atom. Energy +86.2 meV/atom.

S52, with 40 atoms in the cell that was calculated:
P1; a 7.417, b 12.246, c 13.560, α 67.4, β 85.9, γ 72.5
Y 0.628 0.738 0.483
Y 0.675 0.865 0.935
Y 0.842 0.566 0.767
Y 0.464 0.040 0.651
Y 0.381 0.502 0.726
Y 0.411 0.596 0.195
Y 0.587 0.319 0.010
Y 0.645 0.799 0.209
Y 0.125 0.256 0.972
Y 0.173 0.348 0.443
Y 0.333 0.063 0.260
Y 0.954 0.536 0.153
Y 0.878 0.006 0.220
Y 0.923 0.103 0.693
Y 0.090 0.809 0.518
Y 0.707 0.285 0.405
Ta 0.778 0.423 0.585
Ta 0.151 0.302 0.707
Ta 0.246 0.064 0.861
Ta 0.058 0.539 0.556
Ta 0.527 0.181 0.831
Ta 0.898 0.053 0.957
Ta 0.016 0.808 0.116
Ta 0.804 0.297 0.800
Ta 0.185 0.839 0.927
Ta 0.265 0.938 0.078
Ta 0.755 0.544 0.373
Ta 0.542 0.058 0.042
Ta 0.030 0.661 0.340
Ta 0.401 0.550 0.457
Ta 0.496 0.311 0.614
Ta 0.271 0.792 0.301
Po 0.895 0.840 0.739
Po 0.425 0.764 0.687
Po 0.599 0.613 0.980
Po 0.169 0.518 0.935
Po 0.374 0.335 0.232
Po 0.915 0.267 0.182
Po 0.126 0.087 0.482
Po 0.672 0.006 0.433
Y has 11 to 13 neighbours at 2.96–4.03 Å (uncounted ones from 3.75); Ta has 4 to 11 neighbours at 2.64–3.57 Å (uncounted ones from 3.36, among them Po); Po has 5 or 6 neighbours at 3.08–3.48 Å.
Volume 27.08 Å³/atom. Energy +86.6 meV/atom.

S53, with 40 atoms in the cell that was calculated:
P1; a 7.415, b 12.240, c 13.549, α 67.6, β 86.2, γ 72.7
Y 0.304 0.241 0.441
Y 0.482 0.947 0.265
Y 0.764 0.317 0.472
Y 0.942 0.010 0.305
Y 0.069 0.987 0.696
Y 0.228 0.701 0.515
Y 0.524 0.042 0.737
Y 0.695 0.764 0.552
Y 0.818 0.730 0.947
Y 0.981 0.457 0.763
Y 0.753 0.249 0.750
Y 0.279 0.794 0.985
Y 0.439 0.512 0.805
Y 0.727 0.187 0.025
Y 0.013 0.552 0.233
Y 0.190 0.259 0.056
Ta 0.129 0.257 0.661
Ta 0.878 0.871 0.126
Ta 0.251 0.748 0.248
Ta 0.156 0.988 0.093
Ta 0.862 0.992 0.916
Ta 0.622 0.627 0.373
Ta 0.994 0.501 0.502
Ta 0.905 0.741 0.343
Ta 0.596 0.757 0.153
Ta 0.370 0.386 0.619
Ta 0.644 0.504 0.588
Ta 0.339 0.510 0.402
Ta 0.134 0.111 0.878
Ta 0.524 0.534 0.218
Ta 0.505 0.998 0.996
Ta 0.377 0.242 0.838
Po 0.274 0.964 0.474
Po 0.955 0.298 0.267
Po 0.026 0.716 0.727
Po 0.729 0.046 0.524
Po 0.776 0.453 0.974
Po 0.484 0.782 0.774
Po 0.519 0.210 0.228
Po 0.246 0.531 0.036
Y has 11 to 13 neighbours at 2.95–4.10 Å (uncounted ones from 3.72); Ta has 4 to 12 neighbours at 2.62–3.59 Å (uncounted ones from 3.33, among them Po); Po has 5 or 6 neighbours at 3.09–3.42 Å (uncounted ones from 3.50).
Volume 27.09 Å³/atom. Energy +86.9 meV/atom.

S54, with 30 atoms in the cell that was calculated:
P1; a 7.415, b 10.557, c 10.564, α 79.8, β 89.1, γ 83.7
Y 0.193 0.890 0.954
Y 0.466 0.683 0.165
Y 0.507 0.225 0.214
Y 0.581 0.791 0.789
Y 0.649 0.317 0.861
Y 0.076 0.677 0.779
Y 0.171 0.219 0.886
Y 0.237 0.796 0.453
Y 0.322 0.323 0.533
Y 0.761 0.698 0.468
Y 0.838 0.219 0.551
Y 0.001 0.323 0.201
Ta 0.851 0.017 0.830
Ta 0.859 0.089 0.074
Ta 0.536 0.012 0.005
Ta 0.885 0.919 0.604
Ta 0.539 0.008 0.506
Ta 0.198 0.007 0.667
Ta 0.515 0.093 0.737
Ta 0.555 0.923 0.268
Ta 0.207 0.023 0.178
Ta 0.875 0.010 0.340
Ta 0.198 0.097 0.408
Ta 0.859 0.832 0.140
Po 0.312 0.458 0.008
Po 0.806 0.596 0.005
Po 0.964 0.442 0.675
Po 0.448 0.571 0.653
Po 0.643 0.442 0.350
Po 0.099 0.597 0.301
Y has 8 to 13 neighbours at 2.95–3.94 Å (uncounted ones from 3.42); Ta has 7 to 12 neighbours at 2.68–3.60 Å (uncounted ones from 3.14, among them Po); Po has 5 or 6 neighbours at 3.09–3.70 Å.
Volume 26.96 Å³/atom. Energy +87.3 meV/atom.

S55, with 30 atoms in the cell that was calculated:
P1; a 7.407, b 10.552, c 10.583, α 79.4, β 89.2, γ 84.2
Y 0.410 0.680 0.628
Y 0.480 0.218 0.726
Y 0.223 0.786 0.971
Y 0.293 0.317 0.033
Y 0.738 0.686 0.982
Y 0.808 0.214 0.056
Y 0.627 0.309 0.371
Y 0.067 0.681 0.305
Y 0.139 0.207 0.379
Y 0.183 0.989 0.672
Y 0.882 0.775 0.612
Y 0.957 0.316 0.708
Ta 0.563 0.916 0.762
Ta 0.175 0.999 0.167
Ta 0.508 0.999 0.003
Ta 0.160 0.092 0.916
Ta 0.846 0.910 0.114
Ta 0.521 0.992 0.498
Ta 0.850 0.994 0.344
Ta 0.498 0.078 0.240
Ta 0.547 0.816 0.277
Ta 0.221 0.904 0.414
Ta 0.847 0.002 0.853
Ta 0.806 0.079 0.585
Po 0.611 0.444 0.849
Po 0.093 0.571 0.826
Po 0.946 0.437 0.180
Po 0.434 0.575 0.175
Po 0.266 0.429 0.515
Po 0.736 0.572 0.472
Y has 10 to 13 neighbours at 2.96–3.93 Å (uncounted ones from 3.58); Ta has 7 to 12 neighbours at 2.63–3.59 Å (uncounted ones from 3.13, among them Po); Po has 6 neighbours at 3.11–3.60 Å.
Volume 26.97 Å³/atom. Energy +87.6 meV/atom.

S56, with 40 atoms in the cell that was calculated:
P1; a 8.795, b 10.597, c 12.599, α 85.8, β 69.6, γ 77.8
Y 0.918 0.284 0.749
Y 0.532 0.800 0.743
Y 0.814 0.185 0.500
Y 0.928 0.714 0.504
Y 0.595 0.220 0.000
Y 0.274 0.800 0.258
Y 0.667 0.285 0.251
Y 0.029 0.809 0.755
Y 0.415 0.283 0.749
Y 0.376 0.020 0.001
Y 0.315 0.185 0.500
Y 0.432 0.715 0.496
Y 0.165 0.283 0.250
Y 0.784 0.809 0.245
Y 0.027 0.210 0.000
Y 0.178 0.721 0.000
Ta 0.844 0.575 0.746
Ta 0.670 0.497 0.626
Ta 0.799 0.495 0.375
Ta 0.004 0.415 0.505
Ta 0.590 0.575 0.254
Ta 0.407 0.505 0.127
Ta 0.534 0.505 0.872
Ta 0.753 0.451 0.999
Ta 0.338 0.584 0.745
Ta 0.174 0.495 0.625
Ta 0.297 0.497 0.374
Ta 0.509 0.415 0.495
Ta 0.083 0.584 0.255
Ta 0.935 0.498 0.126
Ta 0.061 0.498 0.874
Ta 0.260 0.407 0.000
Po 0.702 0.052 0.768
Po 0.627 0.942 0.493
Po 0.470 0.052 0.232
Po 0.563 0.725 0.001
Po 0.229 0.050 0.769
Po 0.120 0.942 0.507
Po 0.998 0.051 0.231
Po 0.871 0.938 0.000
Y has 4 to 14 neighbours at 3.01–3.95 Å (uncounted ones from 3.35); Ta has 9 to 12 neighbours at 2.71–3.60 Å (uncounted ones from 3.43); Po has 5 to 9 neighbours at 3.03–3.55 Å.
Volume 26.89 Å³/atom. Energy +87.6 meV/atom.

S57, with 30 atoms in the cell that was calculated:
P1; a 4.313, b 5.978, c 32.929, α 87.4, β 86.3, γ 90.0
Y 0.090 0.709 0.819
Y 0.021 0.676 0.956
Y 0.646 0.238 0.707
Y 0.539 0.185 0.921
Y 0.791 0.815 0.421
Y 0.715 0.775 0.570
Y 0.307 0.325 0.389
Y 0.231 0.284 0.540
Y 0.442 0.637 0.118
Y 0.372 0.857 0.254
Y 0.956 0.143 0.090
Y 0.886 0.352 0.227
Ta 0.668 0.749 0.664
Ta 0.488 0.912 0.023
Ta 0.488 0.407 0.023
Ta 0.002 0.166 0.995
Ta 0.326 0.835 0.348
Ta 0.181 0.007 0.638
Ta 0.180 0.507 0.638
Ta 0.693 0.264 0.613
Ta 0.975 0.653 0.050
Ta 0.840 0.087 0.318
Ta 0.839 0.597 0.319
Ta 0.351 0.350 0.296
Po 0.557 0.694 0.887
Po 0.085 0.206 0.833
Po 0.251 0.794 0.500
Po 0.772 0.305 0.460
Po 0.623 0.727 0.752
Po 0.419 0.125 0.164
Y has 6 to 13 neighbours at 3.03–3.87 Å (uncounted ones from 3.59); Ta has 8 to 11 neighbours at 2.74–3.57 Å (uncounted ones from 3.42); Po has 4 to 7 neighbours at 2.88–3.60 Å.
Volume 28.22 Å³/atom. Energy +87.9 meV/atom.

S58, with 30 atoms in the cell that was calculated:
P1; a 4.342, b 12.233, c 15.871, α 79.8, β 82.1, γ 79.9
Y 0.569 0.643 0.238
Y 0.809 0.324 0.080
Y 0.122 0.736 0.041
Y 0.353 0.103 0.211
Y 0.573 0.293 0.581
Y 0.805 0.001 0.412
Y 0.121 0.399 0.383
Y 0.957 0.701 0.405
Y 0.356 0.735 0.572
Y 0.572 0.966 0.910
Y 0.810 0.639 0.762
Y 0.124 0.061 0.710
Ta 0.966 0.351 0.739
Ta 0.507 0.215 0.790
Ta 0.420 0.178 0.001
Ta 0.966 0.191 0.897
Ta 0.374 0.394 0.877
Ta 0.962 0.037 0.059
Ta 0.504 0.894 0.118
Ta 0.419 0.860 0.321
Ta 0.960 0.876 0.224
Ta 0.505 0.536 0.471
Ta 0.421 0.485 0.691
Ta 0.964 0.515 0.577
Po 0.180 0.493 0.168
Po 0.763 0.542 0.952
Po 0.185 0.149 0.501
Po 0.742 0.246 0.292
Po 0.186 0.812 0.834
Po 0.749 0.900 0.624
Y has 9 to 13 neighbours at 3.02–3.87 Å (uncounted ones from 3.52); Ta has 7 to 12 neighbours at 2.64–3.58 Å (uncounted ones from 3.15, among them Po); Po has 6 neighbours at 3.03–3.63 Å.
Volume 27.06 Å³/atom. Energy +88.0 meV/atom.

S59, with 30 atoms in the cell that was calculated:
P1; a 4.381, b 10.690, c 17.669, α 90.0, β 90.0, γ 78.3
Y 0.878 0.283 0.666
Y 0.112 0.811 0.667
Y 0.420 0.205 0.831
Y 0.656 0.717 0.837
Y 0.878 0.284 0.335
Y 0.113 0.811 0.333
Y 0.425 0.186 0.500
Y 0.662 0.712 0.500
Y 0.522 0.003 0.000
Y 0.136 0.753 0.000
Y 0.420 0.206 0.169
Y 0.657 0.718 0.163
Ta 0.727 0.583 0.668
Ta 0.264 0.510 0.751
Ta 0.273 0.491 0.914
Ta 0.805 0.425 0.826
Ta 0.727 0.583 0.332
Ta 0.270 0.498 0.417
Ta 0.269 0.498 0.583
Ta 0.811 0.413 0.500
Ta 0.734 0.557 0.000
Ta 0.274 0.491 0.086
Ta 0.264 0.510 0.249
Ta 0.806 0.426 0.174
Po 0.492 0.054 0.676
Po 0.035 0.964 0.867
Po 0.492 0.054 0.325
Po 0.050 0.937 0.500
Po 0.073 0.274 0.000
Po 0.035 0.964 0.133
Y has 9 to 13 neighbours at 2.99–3.85 Å (uncounted ones from 3.42); Ta has 9 to 12 neighbours at 2.71–3.60 Å (uncounted ones from 3.46); Po has 6 or 7 neighbours at 3.05–3.43 Å.
Volume 27.00 Å³/atom. Energy +88.2 meV/atom.

S60, with 40 atoms in the cell that was calculated:
P1; a 4.376, b 15.676, c 16.376, α 80.0, β 82.3, γ 82.1
Y 0.957 0.344 0.747
Y 0.334 0.188 0.149
Y 0.337 0.412 0.918
Y 0.961 0.102 0.982
Y 0.714 0.575 0.001
Y 0.081 0.442 0.403
Y 0.091 0.662 0.160
Y 0.705 0.352 0.246
Y 0.478 0.821 0.229
Y 0.829 0.685 0.662
Y 0.763 0.035 0.444
Y 0.448 0.613 0.498
Y 0.331 0.847 0.496
Y 0.583 0.931 0.908
Y 0.581 0.175 0.670
Y 0.205 0.843 0.753
Ta 0.517 0.397 0.574
Ta 0.957 0.493 0.598
Ta 0.833 0.530 0.809
Ta 0.393 0.517 0.702
Ta 0.272 0.630 0.831
Ta 0.708 0.732 0.859
Ta 0.592 0.773 0.049
Ta 0.149 0.753 0.954
Ta 0.025 0.880 0.075
Ta 0.459 0.988 0.098
Ta 0.338 0.031 0.296
Ta 0.900 0.007 0.196
Ta 0.781 0.152 0.291
Ta 0.211 0.221 0.361
Ta 0.070 0.306 0.558
Ta 0.643 0.266 0.452
Po 0.837 0.295 0.036
Po 0.463 0.226 0.853
Po 0.554 0.593 0.307
Po 0.206 0.469 0.125
Po 0.744 0.904 0.614
Po 0.895 0.860 0.357
Po 0.092 0.040 0.784
Po 0.174 0.124 0.538
Y has 9 to 13 neighbours at 2.83–4.15 Å (uncounted ones from 3.39); Ta has 9 to 12 neighbours at 2.64–3.60 Å (uncounted ones from 3.19); Po has 6 or 8 neighbours at 2.91–3.64 Å.
Volume 27.22 Å³/atom. Energy +88.4 meV/atom.

S61, with 30 atoms in the cell that was calculated:
P1; a 6.054, b 10.519, c 13.076, α 77.6, β 89.7, γ 88.4
Y 0.897 0.296 0.761
Y 0.891 0.826 0.836
Y 0.400 0.195 0.942
Y 0.391 0.727 0.690
Y 0.882 0.297 0.426
Y 0.895 0.832 0.509
Y 0.395 0.199 0.612
Y 0.401 0.732 0.377
Y 0.890 0.298 0.091
Y 0.957 0.822 0.162
Y 0.379 0.203 0.276
Y 0.620 0.557 0.212
Ta 0.883 0.599 0.706
Ta 0.637 0.518 0.888
Ta 0.144 0.512 0.880
Ta 0.404 0.423 0.738
Ta 0.933 0.594 0.385
Ta 0.643 0.511 0.556
Ta 0.148 0.511 0.565
Ta 0.356 0.433 0.407
Ta 0.930 0.597 0.030
Ta 0.366 0.692 0.990
Ta 0.127 0.504 0.221
Ta 0.370 0.429 0.065
Po 0.905 0.073 0.965
Po 0.393 0.939 0.829
Po 0.896 0.075 0.633
Po 0.394 0.961 0.487
Po 0.892 0.067 0.293
Po 0.446 0.888 0.138
Y has 10 to 13 neighbours at 2.99–3.96 Å (uncounted ones from 3.49); Ta has 7 to 12 neighbours at 2.65–3.60 Å (uncounted ones from 3.17); Po has 5 or 6 neighbours at 2.98–3.54 Å.
Volume 27.10 Å³/atom. Energy +88.6 meV/atom.

S62, with 40 atoms in the cell that was calculated:
P1; a 4.309, b 16.169, c 16.297, α 79.8, β 82.5, γ 82.3
Y 0.944 0.751 0.361
Y 0.332 0.150 0.187
Y 0.325 0.922 0.428
Y 0.959 0.975 0.112
Y 0.703 0.996 0.598
Y 0.083 0.402 0.432
Y 0.083 0.166 0.670
Y 0.706 0.241 0.350
Y 0.463 0.232 0.845
Y 0.828 0.657 0.688
Y 0.734 0.468 0.059
Y 0.460 0.476 0.606
Y 0.859 0.383 0.904
Y 0.581 0.902 0.938
Y 0.562 0.681 0.193
Y 0.204 0.736 0.858
Ta 0.509 0.578 0.405
Ta 0.954 0.593 0.500
Ta 0.825 0.807 0.543
Ta 0.387 0.699 0.529
Ta 0.266 0.820 0.649
Ta 0.701 0.850 0.748
Ta 0.582 0.052 0.786
Ta 0.142 0.950 0.768
Ta 0.020 0.071 0.892
Ta 0.459 0.087 0.997
Ta 0.334 0.299 0.036
Ta 0.898 0.192 0.015
Ta 0.777 0.299 0.149
Ta 0.205 0.363 0.228
Ta 0.059 0.566 0.315
Ta 0.636 0.461 0.268
Po 0.829 0.043 0.301
Po 0.449 0.860 0.242
Po 0.583 0.292 0.543
Po 0.203 0.107 0.485
Po 0.766 0.583 0.883
Po 0.960 0.357 0.724
Po 0.085 0.782 0.049
Po 0.151 0.553 0.141
Y has 8 to 13 neighbours at 2.86–4.01 Å (uncounted ones from 3.65); Ta has 8 to 12 neighbours at 2.62–3.59 Å (uncounted ones from 3.12); Po has 5 to 8 neighbours at 2.86–3.53 Å.
Volume 27.52 Å³/atom. Energy +88.7 meV/atom.

S63, with 40 atoms in the cell that was calculated:
P1; a 4.324, b 12.206, c 20.935, α 88.8, β 84.1, γ 79.8
Y 0.561 0.812 0.973
Y 0.351 0.251 0.957
Y 0.117 0.604 0.071
Y 0.798 0.457 0.857
Y 0.564 0.054 0.727
Y 0.348 0.508 0.704
Y 0.113 0.860 0.824
Y 0.801 0.704 0.603
Y 0.508 0.268 0.623
Y 0.568 0.312 0.462
Y 0.356 0.749 0.447
Y 0.134 0.083 0.558
Y 0.805 0.954 0.346
Y 0.571 0.552 0.217
Y 0.353 0.006 0.199
Y 0.120 0.356 0.314
Ta 0.957 0.909 0.088
Ta 0.961 0.780 0.209
Ta 0.413 0.284 0.798
Ta 0.501 0.779 0.129
Ta 0.959 0.155 0.837
Ta 0.956 0.034 0.963
Ta 0.416 0.533 0.543
Ta 0.500 0.030 0.879
Ta 0.949 0.423 0.586
Ta 0.947 0.293 0.721
Ta 0.420 0.779 0.291
Ta 0.962 0.653 0.334
Ta 0.962 0.528 0.458
Ta 0.410 0.040 0.049
Ta 0.505 0.527 0.373
Ta 0.832 0.160 0.088
Po 0.744 0.408 0.013
Po 0.174 0.641 0.918
Po 0.736 0.676 0.761
Po 0.177 0.891 0.664
Po 0.746 0.915 0.503
Po 0.181 0.139 0.407
Po 0.747 0.173 0.245
Po 0.180 0.388 0.161
Y has 8 to 13 neighbours at 2.96–4.03 Å (uncounted ones from 3.65); Ta has 4 to 12 neighbours at 2.68–3.59 Å (uncounted ones from 3.27, among them Po); Po has 4 or 6 neighbours at 3.10–3.42 Å.
Volume 27.05 Å³/atom. Energy +88.9 meV/atom.

S64, with 60 atoms in the cell that was calculated:
P1; a 12.081, b 12.238, c 12.973, α 99.8, β 100.6, γ 116.5
Y 0.639 0.443 0.842
Y 0.191 0.376 0.930
Y 0.922 0.631 0.090
Y 0.401 0.673 0.844
Y 0.634 0.442 0.183
Y 0.198 0.380 0.264
Y 0.438 0.138 0.933
Y 0.397 0.673 0.177
Y 0.121 0.956 0.986
Y 0.701 0.877 0.100
Y 0.937 0.646 0.764
Y 0.131 0.945 0.358
Y 0.693 0.869 0.425
Y 0.441 0.140 0.592
Y 0.700 0.150 0.805
Y 0.898 0.178 0.343
Y 0.140 0.941 0.680
Y 0.685 0.857 0.747
Y 0.939 0.642 0.430
Y 0.238 0.835 0.167
Y 0.903 0.180 0.655
Y 0.635 0.444 0.511
Y 0.204 0.378 0.592
Y 0.444 0.152 0.265
Ta 0.759 0.333 0.019
Ta 0.921 0.426 0.891
Ta 0.167 0.648 0.959
Ta 0.076 0.485 0.095
Ta 0.892 0.207 0.050
Ta 0.250 0.829 0.848
Ta 0.921 0.410 0.229
Ta 0.173 0.656 0.309
Ta 0.102 0.502 0.437
Ta 0.765 0.340 0.674
Ta 0.426 0.904 0.045
Ta 0.672 0.161 0.143
Ta 0.079 0.487 0.755
Ta 0.255 0.828 0.513
Ta 0.416 0.904 0.385
Ta 0.665 0.155 0.469
Ta 0.565 0.964 0.580
Ta 0.381 0.690 0.511
Ta 0.746 0.328 0.349
Ta 0.420 0.900 0.724
Ta 0.593 0.990 0.938
Ta 0.921 0.412 0.547
Ta 0.175 0.663 0.641
Ta 0.581 0.986 0.260
Po 0.501 0.571 0.359
Po 0.817 0.754 0.926
Po 0.501 0.565 0.662
Po 0.324 0.248 0.763
Po 0.511 0.561 0.012
Po 0.322 0.254 0.094
Po 0.971 0.089 0.860
Po 0.321 0.249 0.427
Po 0.006 0.072 0.169
Po 0.823 0.751 0.263
Po 0.013 0.062 0.510
Po 0.829 0.758 0.596
Y has 9 to 13 neighbours at 2.87–4.00 Å (uncounted ones from 3.56); Ta has 7 to 12 neighbours at 2.59–3.59 Å (uncounted ones from 3.15); Po has 6 neighbours at 3.02–3.64 Å.
Volume 26.93 Å³/atom. Energy +89.0 meV/atom.

S65, with 60 atoms in the cell that was calculated:
P1; a 6.011, b 13.043, c 20.667, α 89.8, β 89.0, γ 89.8
Y 0.991 0.037 0.359
Y 0.489 0.534 0.403
Y 0.503 0.036 0.143
Y 0.005 0.532 0.093
Y 0.990 0.363 0.358
Y 0.992 0.701 0.353
Y 0.485 0.202 0.408
Y 0.489 0.864 0.402
Y 0.006 0.201 0.092
Y 0.006 0.872 0.092
Y 0.503 0.366 0.143
Y 0.503 0.702 0.140
Y 0.006 0.533 0.861
Y 0.926 0.001 0.588
Y 0.501 0.536 0.647
Y 0.506 0.363 0.907
Y 0.509 0.701 0.911
Y 0.532 0.044 0.904
Y 0.023 0.869 0.861
Y 0.005 0.208 0.684
Y 0.480 0.841 0.645
Y 0.993 0.398 0.588
Y 0.989 0.698 0.592
Y 0.285 0.035 0.736
Ta 0.245 0.201 0.252
Ta 0.495 0.701 0.288
Ta 0.748 0.201 0.252
Ta 0.999 0.701 0.206
Ta 0.246 0.533 0.248
Ta 0.494 0.035 0.293
Ta 0.747 0.869 0.249
Ta 0.999 0.366 0.208
Ta 0.748 0.533 0.248
Ta 0.999 0.036 0.208
Ta 0.246 0.869 0.249
Ta 0.494 0.367 0.292
Ta 0.996 0.206 0.835
Ta 0.538 0.210 0.791
Ta 0.753 0.694 0.755
Ta 0.523 0.256 0.661
Ta 0.254 0.703 0.755
Ta 0.499 0.537 0.798
Ta 0.964 0.859 0.711
Ta 0.259 0.372 0.751
Ta 0.013 0.541 0.708
Ta 0.783 0.039 0.761
Ta 0.546 0.864 0.793
Ta 0.764 0.379 0.751
Po 0.005 0.348 0.956
Po 0.985 0.865 0.467
Po 0.510 0.201 0.031
Po 0.007 0.701 0.972
Po 0.427 0.067 0.577
Po 0.988 0.538 0.465
Po 0.489 0.366 0.536
Po 0.509 0.874 0.028
Po 0.976 0.197 0.477
Po 0.487 0.697 0.528
Po 0.024 0.056 0.956
Po 0.506 0.529 0.029
Y has 7 to 14 neighbours at 2.98–3.97 Å (uncounted ones from 3.40); Ta has 8 to 12 neighbours at 2.66–3.59 Å (uncounted ones from 3.45); Po has 5 or 6 neighbours at 2.95–3.71 Å.
Volume 27.00 Å³/atom. Energy +89.2 meV/atom.

S66, with 10 atoms in the cell that was calculated:
P1; a 4.336, b 6.019, c 10.800, α 97.9, β 90.0, γ 90.1
Y 0.503 0.195 0.196
Y 0.502 0.591 0.783
Y 0.002 0.727 0.293
Y 0.002 0.070 0.688
Ta 0.003 0.391 0.000
Ta 0.002 0.900 0.003
Ta 0.503 0.124 0.913
Ta 0.503 0.660 0.072
Po 0.002 0.544 0.573
Po 0.503 0.028 0.456
Y has 10 to 13 neighbours at 3.04–3.89 Å (uncounted ones from 3.88); Ta has 9 or 11 neighbours at 2.75–3.55 Å (uncounted ones from 3.44); Po has 5 neighbours at 3.10–3.35 Å.
Volume 27.92 Å³/atom. Energy +90.0 meV/atom.

S67, with 20 atoms in the cell that was calculated:
P1; a 7.471, b 7.488, c 9.947, α 101.3, β 94.0, γ 100.4
Y 0.460 0.705 0.675
Y 0.816 0.776 0.230
Y 0.883 0.497 0.683
Y 0.347 0.084 0.298
Y 0.295 0.600 0.194
Y 0.511 0.188 0.779
Y 0.991 0.011 0.743
Y 0.920 0.289 0.291
Ta 0.248 0.476 0.885
Ta 0.902 0.394 0.987
Ta 0.767 0.018 0.995
Ta 0.401 0.894 0.986
Ta 0.172 0.177 0.037
Ta 0.037 0.771 0.979
Ta 0.557 0.312 0.088
Ta 0.634 0.611 0.938
Po 0.602 0.493 0.394
Po 0.124 0.750 0.469
Po 0.682 0.039 0.505
Po 0.205 0.296 0.580
Y has 8 to 13 neighbours at 3.01–4.01 Å (uncounted ones from 3.36); Ta has 10 to 12 neighbours at 2.70–3.61 Å (uncounted ones from 3.50); Po has 7 neighbours at 3.04–3.56 Å.
Volume 26.68 Å³/atom. Energy +90.1 meV/atom.

S68, with 30 atoms in the cell that was calculated:
P1; a 4.354, b 5.942, c 32.794, α 93.8, β 93.8, γ 90.0
Y 0.864 0.237 0.818
Y 0.934 0.286 0.956
Y 0.815 0.807 0.718
Y 0.419 0.773 0.923
Y 0.169 0.203 0.423
Y 0.243 0.260 0.572
Y 0.653 0.690 0.392
Y 0.730 0.749 0.544
Y 0.516 0.345 0.118
Y 0.585 0.140 0.256
Y 0.002 0.834 0.091
Y 0.071 0.644 0.228
Ta 0.291 0.294 0.667
Ta 0.469 0.060 0.024
Ta 0.469 0.562 0.024
Ta 0.954 0.800 0.995
Ta 0.633 0.175 0.350
Ta 0.774 0.042 0.634
Ta 0.775 0.524 0.635
Ta 0.269 0.777 0.623
Ta 0.982 0.320 0.050
Ta 0.118 0.919 0.320
Ta 0.118 0.410 0.321
Ta 0.606 0.653 0.298
Po 0.399 0.259 0.886
Po 0.878 0.738 0.824
Po 0.709 0.232 0.501
Po 0.188 0.717 0.462
Po 0.332 0.189 0.751
Po 0.539 0.862 0.165
Y has 4 to 13 neighbours at 2.97–4.03 Å (uncounted ones from 3.53); Ta has 8 to 12 neighbours at 2.69–3.60 Å (uncounted ones from 3.40); Po has 3 to 7 neighbours at 2.86–3.53 Å.
Volume 28.16 Å³/atom. Energy +90.1 meV/atom.

S69, with 60 atoms in the cell that was calculated:
P1; a 5.986, b 13.234, c 20.344, α 89.9, β 90.0, γ 90.0
Y 0.983 0.962 0.636
Y 0.481 0.464 0.595
Y 0.481 0.961 0.850
Y 0.482 0.621 0.868
Y 0.982 0.626 0.644
Y 0.982 0.300 0.642
Y 0.481 0.789 0.593
Y 0.481 0.134 0.593
Y 0.981 0.818 0.903
Y 0.982 0.109 0.899
Y 0.240 0.256 0.074
Y 0.481 0.304 0.864
Y 0.481 0.965 0.095
Y 0.981 0.496 0.119
Y 0.981 0.964 0.407
Y 0.481 0.459 0.342
Y 0.481 0.668 0.094
Y 0.718 0.255 0.075
Y 0.981 0.804 0.145
Y 0.981 0.088 0.156
Y 0.482 0.794 0.359
Y 0.482 0.133 0.357
Y 0.981 0.618 0.398
Y 0.981 0.306 0.400
Ta 0.230 0.790 0.751
Ta 0.482 0.298 0.712
Ta 0.734 0.790 0.751
Ta 0.981 0.297 0.795
Ta 0.230 0.463 0.752
Ta 0.482 0.961 0.706
Ta 0.733 0.132 0.748
Ta 0.981 0.625 0.800
Ta 0.734 0.463 0.752
Ta 0.981 0.961 0.784
Ta 0.231 0.132 0.748
Ta 0.482 0.627 0.713
Ta 0.482 0.804 0.210
Ta 0.735 0.295 0.233
Ta 0.982 0.790 0.292
Ta 0.227 0.295 0.233
Ta 0.481 0.459 0.187
Ta 0.733 0.963 0.260
Ta 0.982 0.137 0.294
Ta 0.232 0.628 0.235
Ta 0.981 0.460 0.275
Ta 0.230 0.963 0.259
Ta 0.481 0.129 0.205
Ta 0.731 0.628 0.235
Po 0.981 0.598 0.948
Po 0.981 0.136 0.528
Po 0.481 0.807 0.968
Po 0.980 0.334 0.940
Po 0.481 0.963 0.471
Po 0.981 0.464 0.529
Po 0.481 0.620 0.462
Po 0.481 0.121 0.964
Po 0.981 0.788 0.528
Po 0.481 0.304 0.464
Po 0.980 0.968 0.030
Po 0.481 0.455 0.035
Y has 7 to 13 neighbours at 2.86–3.93 Å (uncounted ones from 3.32); Ta has 9 to 12 neighbours at 2.73–3.60 Å (uncounted ones from 3.43); Po has 4 to 7 neighbours at 2.99–3.49 Å (uncounted ones from 3.51, among them Po).
Volume 26.86 Å³/atom. Energy +90.4 meV/atom.

S70, with 30 atoms in the cell that was calculated:
P1; a 5.891, b 10.717, c 13.207, α 78.0, β 90.0, γ 90.0
Y 0.103 0.229 0.122
Y 0.602 0.794 0.193
Y 0.102 0.703 0.032
Y 0.603 0.479 0.370
Y 0.103 0.232 0.446
Y 0.603 0.801 0.514
Y 0.602 0.315 0.618
Y 0.103 0.723 0.371
Y 0.102 0.229 0.782
Y 0.603 0.796 0.853
Y 0.602 0.322 0.927
Y 0.103 0.706 0.701
Ta 0.349 0.011 0.319
Ta 0.856 0.011 0.320
Ta 0.102 0.938 0.159
Ta 0.603 0.079 0.129
Ta 0.354 0.016 0.652
Ta 0.852 0.016 0.652
Ta 0.103 0.939 0.501
Ta 0.603 0.102 0.475
Ta 0.350 0.012 0.979
Ta 0.855 0.012 0.979
Ta 0.102 0.930 0.830
Ta 0.603 0.096 0.805
Po 0.602 0.579 0.059
Po 0.103 0.485 0.256
Po 0.603 0.259 0.258
Po 0.103 0.467 0.564
Po 0.603 0.577 0.721
Po 0.102 0.447 0.915
Y has 7 to 13 neighbours at 3.00–3.95 Å (uncounted ones from 3.37); Ta has 9 to 12 neighbours at 2.69–3.60 Å (uncounted ones from 3.40); Po has 5 to 7 neighbours at 2.82–3.57 Å.
Volume 27.19 Å³/atom. Energy +90.6 meV/atom.

S71, with 40 atoms in the cell that was calculated:
P1; a 10.557, b 10.598, c 10.604, α 69.1, β 80.8, γ 79.6
Y 0.682 0.540 0.292
Y 0.215 0.593 0.348
Y 0.994 0.876 0.374
Y 0.787 0.901 0.137
Y 0.320 0.967 0.203
Y 0.679 0.781 0.546
Y 0.211 0.849 0.606
Y 0.784 0.158 0.410
Y 0.315 0.210 0.463
Y 0.219 0.101 0.845
Y 0.781 0.393 0.657
Y 0.315 0.459 0.713
Y 0.688 0.290 0.044
Y 0.222 0.352 0.096
Y 0.783 0.654 0.908
Y 0.316 0.712 0.961
Ta 0.912 0.616 0.398
Ta 0.005 0.133 0.117
Ta 0.090 0.873 0.101
Ta 0.907 0.882 0.649
Ta 0.003 0.375 0.377
Ta 0.998 0.123 0.623
Ta 0.086 0.133 0.351
Ta 0.917 0.137 0.883
Ta 0.990 0.618 0.637
Ta 0.753 0.035 0.779
Ta 0.998 0.377 0.878
Ta 0.081 0.367 0.616
Ta 0.921 0.387 0.139
Ta 0.000 0.876 0.875
Ta 0.003 0.630 0.129
Ta 0.082 0.611 0.869
Po 0.432 0.696 0.446
Po 0.563 0.815 0.044
Po 0.436 0.943 0.695
Po 0.573 0.051 0.305
Po 0.443 0.195 0.946
Po 0.563 0.291 0.569
Po 0.443 0.444 0.200
Po 0.561 0.552 0.809
Y has 12 or 13 neighbours at 2.92–4.08 Å (uncounted ones from 3.74); Ta has 4 to 12 neighbours at 2.63–3.60 Å (uncounted ones from 3.39, among them Po); Po has 5 or 6 neighbours at 3.08–3.45 Å (uncounted ones from 3.54).
Volume 27.11 Å³/atom. Energy +90.7 meV/atom.

S72, with 60 atoms in the cell that was calculated:
P1; a 6.044, b 12.963, c 20.604, α 89.7, β 88.6, γ 89.9
Y 0.983 0.960 0.359
Y 0.481 0.453 0.404
Y 0.501 0.962 0.144
Y 0.007 0.470 0.094
Y 0.983 0.630 0.361
Y 0.473 0.797 0.411
Y 0.483 0.132 0.402
Y 0.006 0.796 0.093
Y 0.005 0.127 0.094
Y 0.502 0.631 0.146
Y 0.502 0.299 0.144
Y 0.033 0.805 0.849
Y 0.032 0.465 0.856
Y 0.953 0.008 0.574
Y 0.490 0.432 0.642
Y 0.534 0.632 0.903
Y 0.517 0.299 0.909
Y 0.515 0.965 0.910
Y 0.020 0.130 0.860
Y 0.113 0.824 0.662
Y 0.499 0.129 0.646
Y 0.930 0.598 0.586
Y 0.989 0.293 0.591
Y 0.300 0.628 0.729
Ta 0.986 0.297 0.335
Ta 0.744 0.796 0.253
Ta 0.489 0.296 0.292
Ta 0.240 0.796 0.254
Ta 0.996 0.298 0.208
Ta 0.744 0.465 0.253
Ta 0.488 0.961 0.294
Ta 0.240 0.129 0.251
Ta 0.996 0.632 0.209
Ta 0.240 0.465 0.253
Ta 0.996 0.961 0.209
Ta 0.745 0.129 0.251
Ta 0.488 0.632 0.296
Ta 0.544 0.807 0.789
Ta 0.265 0.296 0.754
Ta 0.626 0.812 0.662
Ta 0.761 0.289 0.753
Ta 0.556 0.463 0.789
Ta 0.788 0.969 0.748
Ta 0.017 0.132 0.706
Ta 0.798 0.642 0.743
Ta 0.970 0.454 0.707
Ta 0.281 0.974 0.757
Ta 0.519 0.129 0.796
Po 0.023 0.635 0.964
Po 0.980 0.149 0.453
Po 0.511 0.795 0.031
Po 0.013 0.300 0.971
Po 0.453 0.946 0.545
Po 0.977 0.448 0.461
Po 0.433 0.651 0.566
Po 0.509 0.131 0.033
Po 0.960 0.796 0.478
Po 0.481 0.287 0.527
Po 0.012 0.960 0.970
Po 0.512 0.468 0.031
Y has 7 to 14 neighbours at 2.93–3.97 Å (uncounted ones from 3.40); Ta has 6 to 12 neighbours at 2.62–3.58 Å (uncounted ones from 3.14); Po has 6 or 7 neighbours at 3.04–3.70 Å (uncounted ones from 3.78, among them Po).
Volume 26.90 Å³/atom. Energy +90.8 meV/atom.

S73, with 60 atoms in the cell that was calculated:
P1; a 12.065, b 12.223, c 13.008, α 99.8, β 100.7, γ 116.5
Y 0.639 0.446 0.842
Y 0.191 0.379 0.931
Y 0.922 0.635 0.091
Y 0.401 0.676 0.845
Y 0.635 0.443 0.184
Y 0.198 0.383 0.265
Y 0.438 0.141 0.934
Y 0.397 0.676 0.178
Y 0.120 0.958 0.986
Y 0.701 0.879 0.101
Y 0.937 0.649 0.765
Y 0.130 0.947 0.359
Y 0.693 0.872 0.426
Y 0.440 0.143 0.593
Y 0.699 0.153 0.806
Y 0.898 0.181 0.343
Y 0.140 0.944 0.681
Y 0.684 0.859 0.748
Y 0.938 0.645 0.432
Y 0.239 0.839 0.168
Y 0.902 0.182 0.657
Y 0.635 0.447 0.512
Y 0.204 0.381 0.593
Y 0.445 0.155 0.267
Ta 0.758 0.336 0.020
Ta 0.921 0.429 0.893
Ta 0.167 0.652 0.961
Ta 0.077 0.489 0.097
Ta 0.892 0.211 0.051
Ta 0.250 0.833 0.850
Ta 0.920 0.414 0.230
Ta 0.172 0.660 0.310
Ta 0.101 0.506 0.438
Ta 0.765 0.344 0.676
Ta 0.426 0.907 0.047
Ta 0.672 0.165 0.144
Ta 0.079 0.491 0.757
Ta 0.255 0.831 0.514
Ta 0.415 0.907 0.387
Ta 0.665 0.158 0.470
Ta 0.565 0.967 0.582
Ta 0.380 0.693 0.510
Ta 0.746 0.332 0.351
Ta 0.419 0.903 0.725
Ta 0.592 0.993 0.939
Ta 0.921 0.415 0.549
Ta 0.174 0.667 0.643
Ta 0.580 0.990 0.261
Po 0.500 0.574 0.360
Po 0.817 0.757 0.927
Po 0.500 0.568 0.663
Po 0.324 0.252 0.763
Po 0.511 0.563 0.013
Po 0.322 0.257 0.095
Po 0.970 0.092 0.862
Po 0.320 0.252 0.428
Po 0.006 0.074 0.170
Po 0.822 0.754 0.264
Po 0.012 0.065 0.510
Po 0.828 0.761 0.597
Y has 9 to 13 neighbours at 2.87–4.00 Å (uncounted ones from 3.57); Ta has 7 to 12 neighbours at 2.59–3.60 Å (uncounted ones from 3.15); Po has 6 neighbours at 3.02–3.63 Å.
Volume 26.94 Å³/atom. Energy +90.9 meV/atom.

S74, with 30 atoms in the cell that was calculated:
P1; a 4.418, b 10.775, c 17.595, α 91.0, β 90.0, γ 101.8
Y 0.564 0.128 0.832
Y 0.866 0.732 0.002
Y 0.114 0.229 0.334
Y 0.332 0.664 0.168
Y 0.593 0.187 0.168
Y 0.872 0.744 0.337
Y 0.111 0.224 0.661
Y 0.342 0.685 0.503
Y 0.975 0.952 0.164
Y 0.881 0.763 0.670
Y 0.113 0.227 0.002
Y 0.326 0.654 0.834
Ta 0.259 0.518 0.996
Ta 0.725 0.453 0.253
Ta 0.726 0.452 0.084
Ta 0.177 0.355 0.832
Ta 0.262 0.524 0.342
Ta 0.727 0.455 0.585
Ta 0.727 0.454 0.417
Ta 0.186 0.373 0.169
Ta 0.263 0.527 0.665
Ta 0.715 0.431 0.916
Ta 0.718 0.437 0.748
Ta 0.195 0.392 0.500
Po 0.946 0.890 0.495
Po 0.500 0.000 0.671
Po 0.940 0.881 0.846
Po 0.489 0.979 0.032
Po 0.600 0.201 0.492
Po 0.485 0.971 0.295
Y has 9 to 13 neighbours at 2.95–3.88 Å (uncounted ones from 3.47); Ta has 9 to 12 neighbours at 2.69–3.59 Å (uncounted ones from 3.12); Po has 4 to 8 neighbours at 2.99–3.72 Å.
Volume 27.33 Å³/atom. Energy +91.2 meV/atom.

S75, with 10 atoms in the cell that was calculated:
P1; a 4.340, b 6.018, c 10.790, α 82.0, β 90.0, γ 90.0
Y 0.750 0.132 0.285
Y 0.249 0.995 0.796
Y 0.250 0.654 0.191
Y 0.750 0.527 0.700
Ta 0.750 0.063 0.574
Ta 0.250 0.332 0.502
Ta 0.250 0.822 0.505
Ta 0.750 0.598 0.415
Po 0.251 0.180 0.074
Po 0.750 0.696 0.958
Y has 10 to 13 neighbours at 3.05–3.89 Å (uncounted ones from 3.89); Ta has 9 or 11 neighbours at 2.75–3.55 Å (uncounted ones from 3.44); Po has 5 neighbours at 3.10–3.35 Å.
Volume 27.91 Å³/atom. Energy +91.7 meV/atom.

S76, with 30 atoms in the cell that was calculated:
P1; a 7.374, b 10.480, c 12.212, α 115.3, β 107.2, γ 90.5
Y 0.304 0.587 0.820
Y 0.305 0.442 0.178
Y 0.720 0.537 0.702
Y 0.518 0.833 0.274
Y 0.623 0.258 0.802
Y 0.638 0.116 0.179
Y 0.070 0.209 0.701
Y 0.007 0.662 0.594
Y 0.851 0.498 0.278
Y 0.947 0.958 0.825
Y 0.972 0.788 0.175
Y 0.418 0.882 0.701
Ta 0.337 0.316 0.577
Ta 0.292 0.511 0.481
Ta 0.607 0.686 0.477
Ta 0.575 0.388 0.403
Ta 0.212 0.182 0.315
Ta 0.680 0.979 0.578
Ta 0.629 0.184 0.487
Ta 0.961 0.347 0.482
Ta 0.931 0.066 0.400
Ta 0.953 0.860 0.478
Ta 0.302 0.020 0.488
Ta 0.244 0.727 0.401
Po 0.932 0.218 0.076
Po 0.676 0.823 0.928
Po 0.237 0.911 0.070
Po 0.014 0.490 0.928
Po 0.581 0.551 0.055
Po 0.354 0.157 0.926
Y has 8 to 13 neighbours at 2.93–4.02 Å (uncounted ones from 3.62); Ta has 7 to 12 neighbours at 2.65–3.60 Å (uncounted ones from 3.19, among them Po); Po has 6 neighbours at 3.12–3.64 Å.
Volume 26.83 Å³/atom. Energy +91.7 meV/atom.

S77, with 40 atoms in the cell that was calculated:
P1; a 4.329, b 11.997, c 20.808, α 90.2, β 90.0, γ 90.0
Y 0.043 0.195 0.553
Y 0.042 0.458 0.606
Y 0.542 0.197 0.902
Y 0.542 0.196 0.677
Y 0.041 0.449 0.850
Y 0.542 0.449 0.116
Y 0.041 0.202 0.392
Y 0.042 0.202 0.164
Y 0.042 0.938 0.611
Y 0.542 0.697 0.899
Y 0.541 0.696 0.659
Y 0.041 0.946 0.850
Y 0.542 0.949 0.114
Y 0.042 0.694 0.395
Y 0.042 0.696 0.165
Y 0.541 0.949 0.345
Ta 0.542 0.328 0.490
Ta 0.542 0.066 0.494
Ta 0.542 0.449 0.966
Ta 0.042 0.323 0.007
Ta 0.042 0.073 0.007
Ta 0.041 0.451 0.452
Ta 0.542 0.199 0.050
Ta 0.540 0.447 0.371
Ta 0.541 0.823 0.504
Ta 0.541 0.575 0.500
Ta 0.542 0.947 0.965
Ta 0.041 0.699 0.545
Ta 0.042 0.822 0.007
Ta 0.042 0.574 0.007
Ta 0.042 0.947 0.460
Ta 0.542 0.698 0.049
Po 0.042 0.198 0.791
Po 0.542 0.448 0.720
Po 0.541 0.212 0.286
Po 0.043 0.450 0.226
Po 0.041 0.696 0.787
Po 0.542 0.945 0.724
Po 0.542 0.687 0.289
Po 0.042 0.949 0.226
Y has 8 to 13 neighbours at 2.93–4.02 Å (uncounted ones from 3.72); Ta has 4 to 11 neighbours at 2.68–3.59 Å (uncounted ones from 3.33, among them Po); Po has 4 or 6 neighbours at 3.10–3.46 Å.
Volume 27.02 Å³/atom. Energy +91.8 meV/atom.

S78, with 30 atoms in the cell that was calculated:
P1; a 7.408, b 10.487, c 10.682, α 81.7, β 89.0, γ 82.0
Y 0.920 0.792 0.321
Y 0.016 0.311 0.403
Y 0.431 0.695 0.333
Y 0.847 0.226 0.737
Y 0.252 0.790 0.651
Y 0.337 0.326 0.721
Y 0.774 0.698 0.667
Y 0.528 0.055 0.205
Y 0.163 0.237 0.059
Y 0.586 0.802 0.984
Y 0.672 0.334 0.046
Y 0.102 0.699 0.998
Ta 0.882 0.012 0.530
Ta 0.212 0.998 0.380
Ta 0.557 0.922 0.474
Ta 0.905 0.089 0.259
Ta 0.530 0.185 0.468
Ta 0.221 0.014 0.869
Ta 0.560 0.008 0.705
Ta 0.910 0.926 0.796
Ta 0.216 0.091 0.606
Ta 0.880 0.021 0.022
Ta 0.203 0.932 0.135
Ta 0.536 0.105 0.924
Po 0.800 0.570 0.185
Po 0.641 0.437 0.529
Po 0.123 0.568 0.515
Po 0.978 0.458 0.862
Po 0.458 0.574 0.856
Po 0.359 0.386 0.241
Y has 9 to 13 neighbours at 2.94–3.98 Å (uncounted ones from 3.54); Ta has 7 to 12 neighbours at 2.62–3.59 Å (uncounted ones from 3.14); Po has 6 neighbours at 3.03–3.63 Å.
Volume 27.11 Å³/atom. Energy +92.3 meV/atom.
